# Inelastic neutron scattering: CeV3SbF20, polymorph S37

The nominal charges in CeV3SbF20 are Ce +3, V +4, Sb +5 and F -1.

Inelastic neutron scattering of polymorph S37: peaks of a powder's coherent one-phonon spectrum at 20 K, from the learned potential's phonons, averaged over Q from 2 to 10 1/Å
A peak is a bin, 1.32 meV wide, that stands over three combined standard errors above the dip between it and any higher one. The search starts after the first bin that lies wholly above 0.1 THz, and at most the ten highest are listed.
| Energy (meV) | THz | S (fm² per meV and atom) | Standard error of S over ten batches of directions |
| --- | --- | --- | --- |
| 3.3 | 0.80 | 0.2975 | ±0.0038 |
| 5.9 | 1.43 | 0.2292 | ±0.0024 |
| 9.9 | 2.39 | 0.1697 | ±0.0016 |
| 12.5 | 3.03 | 0.1254 | ±0.0011 |
| 16.5 | 3.98 | 0.1039 | ±0.0008 |
| 20.4 | 4.94 | 0.0898 | ±0.0012 |
| 24.4 | 5.89 | 0.0843 | ±0.0007 |
| 28.3 | 6.85 | 0.0518 | ±0.0008 |
| 32.3 | 7.80 | 0.0549 | ±0.0004 |
| 36.2 | 8.76 | 0.0515 | ±0.0008 |

Limits and warnings
The bars cover the sampling alone. Incoherent scattering, absorption, scattering by several phonons and the modes' widths are left out, as is which Q and E an instrument can reach.
In S37 58% of the rms force at 600 K isn't harmonic, so its values at that temperature and above are rough.
For F in S37 44% of the rms force isn't harmonic at 300 K, so that element's motion is rough from there.
No separate long-range electric term is added to the phonons, so the splitting of longitudinal from transverse optical modes is missing at Γ and rough near it.
The potential has no spins, and magnetic scattering is left out.

Wall time and hardware
The phonons, the pair distributions and the neutron spectra together, in the learned potential, for S37 (50 atoms in the cell): 80 s on one H100 and 20 CPU cores, both shared with up to five other calculations.
